# More states and competing phases in DFT: Sn5PbCO4

DFT here is VASP in r²SCAN+rVV10.

S274, as DFT relaxed it:
Cc; a 32.297, b 5.664, c 5.568, α 90.0, β 95.2, γ 90.0
Sn 4a 0.728 0.295 0.068
Sn 4a 0.984 0.740 0.725
Sn 4a 0.930 0.240 0.700
Sn 4a 0.890 0.739 0.681
Sn 4a 0.803 0.795 0.108
Pb 4a 0.528 0.261 0.246
C 4a 0.626 0.244 0.691
O 4a 0.642 0.331 0.534
O 4a 0.610 0.158 0.847
O 4a 0.777 0.898 0.433
O 4a 0.754 0.603 0.919
Sn has 0 or 3 O at 2.11–2.15 Å; C–O contacts of 1.16 Å.

The relaxation of S274 on the coarser k-mesh, printed by the script:
step   energy/eV  volume/Å³  force/(eV/Å)  pressure/GPa  cycles
   1    -437.257    500.372        0.2517         0.718      18
   2  -437.25044    490.424        0.2499         1.093      15
   3  -437.30043     502.44        0.1225        -0.035      16
   4  -437.31402    501.135        0.0578        -0.114      14
   5  -437.31384    499.999        0.0455        -0.009      15
   6  -437.31912    500.242        0.0162         0.072      13
   7  -437.31806    501.665        0.0188        -0.078      14
   8  -437.31994    501.209        0.0078        -0.046      14
   9  -437.41708    501.209        0.1631         0.027      13
  10   -437.4215    511.295        0.1589         -0.28      16
  11  -437.43703    507.729        0.0805        -0.024      13
  12  -437.44037    507.311        0.0544         0.019      15
  13   -437.4449    506.115        0.0317        -0.001      15
  14  -437.44655    507.299        0.0127        -0.015      19

VASP's OSZICAR for S274, on the final 6×6×2 k-mesh:
       N       E                     dE             d eps       ncg     rms          rms(c)
DAV:   1    -0.437384770048E+03   -0.43738E+03   -0.49573E+00 19480   0.373E+01    0.215E+00
DAV:   2    -0.437413831955E+03   -0.29062E-01   -0.10100E+00 19800   0.206E+01    0.139E+00
DAV:   3    -0.437435126098E+03   -0.21294E-01   -0.23222E-01 20320   0.103E+01    0.105E+00
DAV:   4    -0.437448180573E+03   -0.13054E-01   -0.97022E-02 20128   0.843E+00    0.540E-01
DAV:   5    -0.437452405092E+03   -0.42245E-02   -0.43552E-02 20216   0.533E+00    0.161E-01
DAV:   6    -0.437453313701E+03   -0.90861E-03   -0.14754E-02 19760   0.242E+00    0.146E-01
DAV:   7    -0.437453452194E+03   -0.13849E-03   -0.26595E-03 20296   0.674E-01    0.136E-01
DAV:   8    -0.437453212927E+03    0.23927E-03   -0.52188E-04 19712   0.476E-01    0.723E-02
DAV:   9    -0.437452970496E+03    0.24243E-03   -0.22837E-04 17496   0.439E-01    0.310E-02
DAV:  10    -0.437452972660E+03   -0.21638E-05   -0.35837E-05 12776   0.130E-01
   1 F= -.43745297E+03 E0= -.43744652E+03  d E =-.129090E-01

S286, as DFT relaxed it:
Cc; a 32.639, b 5.632, c 5.667, α 90.0, β 97.8, γ 90.0
Sn 4a 0.637 0.285 0.870
Sn 4a 0.373 0.743 0.291
Sn 4a 0.427 0.241 0.332
Sn 4a 0.335 0.759 0.761
Sn 4a 0.558 0.785 0.943
Pb 4a 0.472 0.740 0.369
C 4a 0.235 0.746 0.307
O 4a 0.218 0.836 0.452
O 4a 0.251 0.656 0.162
O 4a 0.582 0.920 0.283
O 4a 0.613 0.420 0.531
Sn has 0 or 3 O at 2.10–2.13 Å; C–O contacts of 1.16 Å.

The relaxation of S286 on the coarser k-mesh, printed by the script:
step   energy/eV  volume/Å³  force/(eV/Å)  pressure/GPa  cycles
   1  -437.31726     509.98        0.2952         0.725      15
   2  -437.30471    499.846        0.2845          1.05      15
   3  -437.35816    512.029         0.081        -0.134      15
   4  -437.36112    505.355        0.0636         0.058      13
   5  -437.36393    509.075        0.0596         0.002      12
   6  -437.36443    510.633         0.012        -0.015      13
   7  -437.47886    510.633        0.1925        -0.029      16
   8  -437.47894    520.912        0.1917        -0.286      13
   9   -437.5063    514.677        0.0994         0.064      14
  10  -437.51182    513.049        0.0232         0.027      15
  11  -437.51124    515.477        0.0304        -0.089      15
  12  -437.51258    514.263        0.0043          0.03      13
  13  -437.51038    519.123        0.0366         -0.17      16
  14  -437.51263    515.409        0.0036         0.009      12
  15  -437.51164     518.19        0.0093        -0.102      15
  16  -437.51259    516.083        0.0044        -0.057      15

VASP's OSZICAR for S286, on the final 6×6×2 k-mesh:
       N       E                     dE             d eps       ncg     rms          rms(c)
DAV:   1    -0.437549143415E+03   -0.43755E+03   -0.60365E+00 21672   0.360E+01    0.222E+00
DAV:   2    -0.437492296706E+03    0.56847E-01   -0.11987E+00 22144   0.208E+01    0.166E+00
DAV:   3    -0.437505519805E+03   -0.13223E-01   -0.32784E-01 22472   0.126E+01    0.128E+00
DAV:   4    -0.437514082264E+03   -0.85625E-02   -0.10382E-01 22488   0.708E+00    0.641E-01
DAV:   5    -0.437517599890E+03   -0.35176E-02   -0.55802E-02 22640   0.465E+00    0.157E-01
DAV:   6    -0.437518838817E+03   -0.12389E-02   -0.18269E-02 21936   0.211E+00    0.119E-01
DAV:   7    -0.437519059436E+03   -0.22062E-03   -0.37014E-03 21968   0.106E+00    0.126E-01
DAV:   8    -0.437519072893E+03   -0.13457E-04   -0.56255E-04 22240   0.392E-01    0.110E-01
DAV:   9    -0.437518803715E+03    0.26918E-03   -0.47383E-04 22280   0.479E-01    0.329E-02
DAV:  10    -0.437518556088E+03    0.24763E-03   -0.22934E-04 18504   0.259E-01    0.426E-02
DAV:  11    -0.437518587732E+03   -0.31644E-04   -0.44199E-05 12968   0.169E-01    0.210E-02
DAV:  12    -0.437518604366E+03   -0.16634E-04   -0.28743E-05 11256   0.695E-02    0.801E-03
DAV:  13    -0.437518610927E+03   -0.65609E-05   -0.53994E-06  9208   0.629E-02
   1 F= -.43751861E+03 E0= -.43751293E+03  d E =-.113698E-01

Sn5O6, as DFT relaxed it:
P21/c; a 13.531, b 4.828, c 5.796, α 90.0, β 92.7, γ 90.0
Sn 4e 0.599 0.003 0.181
Sn 4e 0.804 0.998 0.650
Sn 2a 0.000 0.500 0.500
O 4e 0.861 0.180 0.961
O 4e 0.058 0.197 0.293
O 4e 0.456 0.319 0.628
Sn has 3 or 6 O at 2.07–2.13 Å.

The relaxation of Sn5O6 on the coarser k-mesh, printed by the script:
step   energy/eV  volume/Å³  force/(eV/Å)  pressure/GPa  cycles
   1  -346.42145    394.015         0.133        -0.483      14
   2  -346.44865    386.171        0.1348         0.015      13
   3  -346.47061    377.879        0.0751         0.365      12
   4  -346.47466    377.488        0.0187         0.092      13
   5  -346.47574     378.28        0.0136        -0.029      15

VASP's OSZICAR for Sn5O6, on the final 5×4×2 k-mesh:
       N       E                     dE             d eps       ncg     rms          rms(c)
DAV:   1    -0.347239072921E+03   -0.34724E+03   -0.10877E+01  8744   0.549E+01    0.618E+00
DAV:   2    -0.346417047843E+03    0.82203E+00   -0.26714E+00  9048   0.422E+01    0.148E+00
DAV:   3    -0.346485963855E+03   -0.68916E-01   -0.94840E-01  8936   0.834E+00    0.135E+00
DAV:   4    -0.346489392808E+03   -0.34290E-02   -0.66496E-02  9360   0.382E+00    0.132E+00
DAV:   5    -0.346495656443E+03   -0.62636E-02   -0.19067E-02  9224   0.140E+00    0.407E-01
DAV:   6    -0.346494900241E+03    0.75620E-03   -0.15102E-02  9096   0.222E+00    0.232E-01
DAV:   7    -0.346494650210E+03    0.25003E-03   -0.30743E-03  8872   0.701E-01    0.171E-01
DAV:   8    -0.346494704048E+03   -0.53838E-04   -0.29101E-04  7760   0.232E-01    0.129E-01
DAV:   9    -0.346494338285E+03    0.36576E-03   -0.61909E-04  8512   0.480E-01    0.450E-02
DAV:  10    -0.346494307202E+03    0.31084E-04   -0.36450E-05  5048   0.130E-01    0.354E-02
DAV:  11    -0.346494310730E+03   -0.35284E-05   -0.40361E-05  5120   0.770E-02
   1 F= -.34649431E+03 E0= -.34649431E+03  d E =-.700968E-17

Sn3O4, as DFT relaxed it:
P42/mbc; a 8.630, b 8.630, c 6.207, α 90.0, β 90.0, γ 90.0
Sn 8h 0.164 0.853 0.500
Sn 4d 0.000 0.500 0.750
O 8h 0.874 0.400 0.500
O 8g 0.169 0.331 0.750
Sn has 3 or 6 O at 2.06–2.21 Å.

The relaxation of Sn3O4 on the coarser k-mesh, printed by the script:
step   energy/eV  volume/Å³  force/(eV/Å)  pressure/GPa  cycles
   1  -429.27865    470.128        0.0799        -1.089      13
   2  -429.30535    460.787        0.0874         0.071      12
   3  -429.31248    462.206        0.0144         0.101      17

VASP's OSZICAR for Sn3O4, on the final 4×3×3 k-mesh:
       N       E                     dE             d eps       ncg     rms          rms(c)
DAV:   1    -0.429316831746E+03   -0.42932E+03   -0.58616E+00  5496   0.311E+01    0.367E+00
DAV:   2    -0.429332540872E+03   -0.15709E-01   -0.78955E-01  5928   0.121E+01    0.206E+00
DAV:   3    -0.429370476954E+03   -0.37936E-01   -0.27841E-01  6016   0.434E+00    0.129E+00
DAV:   4    -0.429372012562E+03   -0.15356E-02   -0.24661E-02  5368   0.213E+00    0.128E+00
DAV:   5    -0.429377117954E+03   -0.51054E-02   -0.19591E-02  5360   0.202E+00    0.508E-01
DAV:   6    -0.429372218514E+03    0.48994E-02   -0.14999E-02  5672   0.249E+00    0.146E-01
DAV:   7    -0.429372439373E+03   -0.22086E-03   -0.26291E-03  5272   0.299E-01    0.223E-01
DAV:   8    -0.429372464810E+03   -0.25437E-04   -0.13082E-04  4064   0.146E-01    0.177E-01
DAV:   9    -0.429373096726E+03   -0.63192E-03   -0.27327E-03  5280   0.885E-01    0.641E-01
DAV:  10    -0.429374186718E+03   -0.10900E-02   -0.17157E-03  5264   0.516E-01    0.105E+00
DAV:  11    -0.429374301289E+03   -0.11457E-03   -0.22335E-04  4392   0.912E-02    0.109E+00
DAV:  12    -0.429374279532E+03    0.21757E-04   -0.73118E-06  2256   0.573E-02    0.109E+00
DAV:  13    -0.429373277985E+03    0.10015E-02   -0.63327E-04  4104   0.353E-01    0.848E-01
DAV:  14    -0.429371977004E+03    0.13010E-02   -0.35578E-03  4968   0.803E-01    0.340E-01
DAV:  15    -0.429371891463E+03    0.85541E-04   -0.67224E-04  5144   0.172E-01    0.197E-01
DAV:  16    -0.429371855055E+03    0.36408E-04   -0.31350E-05  3168   0.586E-02    0.178E-01
DAV:  17    -0.429371764337E+03    0.90717E-04   -0.24512E-05  2664   0.820E-02    0.131E-01
DAV:  18    -0.429371570459E+03    0.19388E-03   -0.20308E-04  4168   0.131E-01    0.478E-02
DAV:  19    -0.429371558515E+03    0.11943E-04   -0.86135E-06  1976   0.845E-02    0.365E-02
DAV:  20    -0.429371623880E+03   -0.65364E-04   -0.80908E-05  3808   0.101E-01    0.510E-02
DAV:  21    -0.429371596053E+03    0.27826E-04   -0.58017E-06  1920   0.489E-02    0.128E-02
DAV:  22    -0.429371607895E+03   -0.11842E-04   -0.47616E-06  1920   0.429E-02    0.187E-02
DAV:  23    -0.429371616360E+03   -0.84649E-05   -0.35453E-06  1920   0.424E-02    0.323E-02
DAV:  24    -0.429371629870E+03   -0.13510E-04   -0.25408E-06  1824   0.430E-02    0.303E-02
DAV:  25    -0.429371648265E+03   -0.18395E-04   -0.42991E-06  1824   0.198E-02    0.203E-02
DAV:  26    -0.429371648390E+03   -0.12548E-06   -0.28610E-06  1800   0.359E-02
   1 F= -.42937165E+03 E0= -.42937165E+03  d E =-.447943E-17

Sn2O3, as DFT relaxed it:
R-3; a 5.319, b 5.319, c 20.597, α 90.0, β 90.0, γ 120.0
Sn 6c 0.333 0.667 0.274
Sn 6c 0.667 0.333 0.166
O 18f 0.986 0.320 0.221
Sn has 3 or 6 O at 2.06–2.15 Å.

The relaxation of Sn2O3 on the coarser k-mesh, printed by the script:
step   energy/eV  volume/Å³  force/(eV/Å)  pressure/GPa  cycles
   1  -148.50052    168.477        0.0738        -0.612      17
   2  -148.49561    165.118        0.0757         0.217      12
   3  -148.50712    168.359        0.0178         0.126      12
   4  -148.50711    168.773        0.0118        -0.082      20
   5  -148.50727    168.773        0.0082        -0.133      11
   6  -148.50275    165.402        0.0594         0.571      13
   7  -148.50735    168.234        0.0092         0.001      14

VASP's OSZICAR for Sn2O3, on the final 5×6×4 k-mesh:
       N       E                     dE             d eps       ncg     rms          rms(c)
DAV:   1    -0.148732332086E+03   -0.14873E+03   -0.31483E+00 14576   0.522E+01    0.422E+00
DAV:   2    -0.148480897217E+03    0.25143E+00   -0.95084E-01 14976   0.403E+01    0.774E-01
DAV:   3    -0.148503312112E+03   -0.22415E-01   -0.26387E-01 15128   0.568E+00    0.111E+00
DAV:   4    -0.148505348661E+03   -0.20365E-02   -0.17773E-02 15104   0.138E+00    0.128E+00
DAV:   5    -0.148505922275E+03   -0.57361E-03   -0.10779E-03 15112   0.476E-01    0.111E+00
DAV:   6    -0.148507775070E+03   -0.18528E-02   -0.20115E-02 13496   0.436E+00    0.177E+00
DAV:   7    -0.148507729806E+03    0.45264E-04   -0.23896E-03 14728   0.988E-01    0.110E+00
DAV:   8    -0.148507642825E+03    0.86981E-04   -0.16449E-04 13048   0.295E-01    0.904E-01
DAV:   9    -0.148507509212E+03    0.13361E-03   -0.29550E-04 14016   0.483E-01    0.517E-01
DAV:  10    -0.148507438085E+03    0.71126E-04   -0.18548E-04 14264   0.287E-01    0.220E-01
DAV:  11    -0.148507367470E+03    0.70615E-04   -0.73868E-05 11208   0.239E-01    0.340E-02
DAV:  12    -0.148507355437E+03    0.12033E-04   -0.34261E-05  9184   0.101E-01    0.392E-02
DAV:  13    -0.148507357147E+03   -0.17096E-05   -0.23346E-06  6216   0.886E-02
   1 F= -.14850736E+03 E0= -.14850736E+03  d E =-.550775E-12

Sn9Pb2C2O7, as DFT relaxed it:
P1; a 7.327, b 7.477, c 17.732, α 89.7, β 85.9, γ 60.7
Sn 0.780 0.747 0.727
Sn 0.733 0.255 0.714
Sn 0.250 0.228 0.738
Sn 0.926 0.654 0.230
Sn 0.451 0.604 0.259
Sn 0.392 0.131 0.239
Sn 0.015 0.108 0.884
Sn 0.988 0.593 0.895
Sn 0.521 0.581 0.869
Sn 0.654 0.296 0.105
Sn 0.182 0.294 0.075
Sn 0.166 0.773 0.090
Sn 0.480 0.878 0.561
Sn 0.697 0.554 0.447
Sn 0.407 0.418 0.542
Sn 0.640 0.771 0.063
Sn 0.536 0.102 0.909
Sn 0.004 0.407 0.570
Pb 0.135 0.540 0.405
Pb 0.295 0.724 0.680
Pb 0.107 0.117 0.397
Pb 0.725 0.993 0.398
C 0.818 0.028 0.545
C 0.614 0.080 0.540
C 0.152 0.069 0.536
C 0.993 0.025 0.544
O 0.704 0.825 0.847
O 0.591 0.279 0.827
O 0.263 0.174 0.858
O 0.910 0.715 0.113
O 0.592 0.596 0.147
O 0.462 0.052 0.121
O 0.053 0.531 0.776
O 0.615 0.579 0.750
O 0.016 0.141 0.765
O 0.113 0.350 0.194
O 0.166 0.732 0.208
O 0.542 0.302 0.219
O 0.827 0.425 0.901
O 0.349 0.456 0.069
Sn has 0 to 3 C/O at 2.07–2.27 Å; Pb has 0 to 2 C/O at 2.47–2.86 Å; C–C contacts of 1.27–1.36 Å.

The relaxation of Sn9Pb2C2O7 on the coarser k-mesh, printed by the script:
step   energy/eV  volume/Å³  force/(eV/Å)  pressure/GPa  cycles
   1  -811.06622    836.512        0.3987         1.003      17
   2  -811.05932     853.34        0.4209         0.654      14
   3  -811.13932    850.575        0.2521         0.029      15
   4  -811.14569    843.561        0.2209        -0.026      14
   5  -811.15547    844.884        0.0769         0.025      15
   6   -811.1527    848.188        0.0826        -0.004      14
   7  -811.15547    844.884        0.0789        -0.027      15
   8  -811.13536    861.887        0.0819        -0.372      14
   9  -811.15789     844.93        0.0308        -0.001      14

VASP's OSZICAR for Sn9Pb2C2O7, on the final 5×5×2 k-mesh:
       N       E                     dE             d eps       ncg     rms          rms(c)
DAV:   1    -0.813382097531E+03   -0.81338E+03   -0.27844E+01 25410   0.637E+01    0.986E+00
DAV:   2    -0.810819958989E+03    0.25621E+01   -0.62920E+00 26010   0.527E+01    0.310E+00
DAV:   3    -0.811155245742E+03   -0.33529E+00   -0.35708E+00 26520   0.133E+01    0.258E+00
DAV:   4    -0.811138486581E+03    0.16759E-01   -0.43065E-01 25485   0.106E+01    0.987E-01
DAV:   5    -0.811169299721E+03   -0.30813E-01   -0.21465E-01 26475   0.405E+00    0.871E-01
DAV:   6    -0.811161217151E+03    0.80826E-02   -0.28864E-02 26295   0.229E+00    0.487E-01
DAV:   7    -0.811157978939E+03    0.32382E-02   -0.23114E-02 26520   0.131E+00    0.134E-01
DAV:   8    -0.811158179888E+03   -0.20095E-03   -0.50496E-03 26160   0.659E-01    0.797E-02
DAV:   9    -0.811158258039E+03   -0.78151E-04   -0.15002E-03 24615   0.322E-01    0.926E-02
DAV:  10    -0.811158083392E+03    0.17465E-03   -0.35469E-04 19305   0.261E-01    0.579E-02
DAV:  11    -0.811157771077E+03    0.31232E-03   -0.27174E-04 18315   0.193E-01    0.102E-02
DAV:  12    -0.811157728271E+03    0.42806E-04   -0.10444E-04 18045   0.795E-02    0.128E-02
DAV:  13    -0.811157710787E+03    0.17484E-04   -0.76545E-06 10140   0.598E-02    0.631E-03
DAV:  14    -0.811157720060E+03   -0.92725E-05   -0.67222E-06 10140   0.507E-02
   1 F= -.81115772E+03 E0= -.81115325E+03  d E =-.894268E-02

Sn6PbCO5, as DFT relaxed it:
P1; a 4.859, b 5.401, c 19.775, α 96.2, β 94.6, γ 91.0
Sn 0.484 0.180 0.900
Sn 0.617 0.724 0.000
Sn 0.268 0.862 0.326
Sn 0.848 0.367 0.418
Sn 0.879 0.588 0.625
Sn 0.385 0.073 0.628
Sn 0.448 0.615 0.763
Sn 0.732 0.822 0.231
Sn 0.920 0.123 0.760
Sn 0.990 0.685 0.889
Sn 0.646 0.290 0.148
Sn 0.946 0.238 0.022
Pb 0.183 0.331 0.247
Pb 0.169 0.775 0.103
C 0.363 0.389 0.508
C 0.771 0.890 0.501
O 0.704 0.901 0.566
O 0.126 0.279 0.504
O 0.509 0.397 0.566
O 0.951 0.731 0.486
O 0.448 0.485 0.457
O 0.654 0.330 0.693
O 0.652 0.830 0.693
O 0.657 0.030 0.461
O 0.708 0.906 0.828
O 0.722 0.402 0.828
Sn has 0 to 4 O at 2.14–3.76 Å; C–O contacts of 1.26–1.33 Å.

The relaxation of Sn6PbCO5 on the coarser k-mesh, printed by the script:
step   energy/eV  volume/Å³  force/(eV/Å)  pressure/GPa  cycles
   1  -503.33097    501.714        0.2418         1.192      23
   2  -503.34767    511.807        0.2841          0.68      14
   3  -503.37679     513.26        0.1261        -0.204      15
   4  -503.38957    511.209        0.1352         -0.16      14
   5  -503.39436    510.119        0.0872         0.117      15
   6   -503.4003    510.828        0.0437          0.05      15
   7  -503.40186    510.252        0.0325         0.048      14
   8   -503.3613    510.252        0.1842          0.08      41
   9  -503.40185    510.252        0.0343         0.054      15
  10  -503.38637    520.519        0.0437        -0.449      15
  11  -503.40342    511.968        0.0098        -0.072      15
  12  -503.35626    511.968        0.1848        -0.063      21
  13  -503.35476     522.27        0.1668         -0.57      16
  14  -503.38557    511.507        0.1384         0.157      15
  15  -503.39526     514.08        0.0312        -0.029      15

VASP's OSZICAR for Sn6PbCO5, on the final 7×6×2 k-mesh:
       N       E                     dE             d eps       ncg     rms          rms(c)
DAV:   1    -0.503304352599E+03   -0.50330E+03   -0.66612E+00 27420   0.365E+01    0.225E+00
DAV:   2    -0.503349277625E+03   -0.44925E-01   -0.91518E-01 29025   0.271E+01    0.164E+00
DAV:   3    -0.503383397353E+03   -0.34120E-01   -0.29020E-01 29025   0.106E+01    0.113E+00
DAV:   4    -0.503404205398E+03   -0.20808E-01   -0.95496E-02 29040   0.651E+00    0.391E-01
DAV:   5    -0.503406442043E+03   -0.22366E-02   -0.32635E-02 28845   0.474E+00    0.208E-01
DAV:   6    -0.503405708438E+03    0.73360E-03   -0.10729E-02 28620   0.353E+00    0.152E-01
DAV:   7    -0.503405606131E+03    0.10231E-03   -0.28021E-03 28650   0.948E-01    0.112E-01
DAV:   8    -0.503405411718E+03    0.19441E-03   -0.81912E-04 28125   0.710E-01    0.570E-02
DAV:   9    -0.503404937818E+03    0.47390E-03   -0.28729E-04 28560   0.384E-01    0.161E-02
DAV:  10    -0.503404963884E+03   -0.26066E-04   -0.88762E-05 22230   0.234E-01    0.115E-02
DAV:  11    -0.503404938741E+03    0.25142E-04   -0.65160E-06 11325   0.759E-02    0.681E-03
DAV:  12    -0.503404967742E+03   -0.29001E-04   -0.88181E-06 11730   0.642E-02    0.369E-03
DAV:  13    -0.503404941479E+03    0.26263E-04   -0.38195E-06 11220   0.480E-02    0.179E-03
DAV:  14    -0.503404943132E+03   -0.16534E-05   -0.34659E-06 11220   0.356E-02
   1 F= -.50340494E+03 E0= -.50339528E+03  d E =-.193292E-01

Further known sources of error: the mesh of k-points or wave vectors.
